# A swap for S1: Ce3Tl2Zn2O9

Its self-consistent runs, the preliminary ones and those for corrections included. Energies and band edges depend on the cutoff and k-points, and different programs and functionals share no zero. A gap that is reported also takes in k-points off these meshes
| Program | Functional | Cutoff (eV) | Cell | Å³/atom | k-points | Energy (eV) | Band edges on its mesh (eV) | Pressure (GPa) | Largest force (eV/Å) |
| --- | --- | --- | --- | --- | --- | --- | --- | --- | --- |
| Our DFT code | r2scan+rvv10 | 500 | Tl8Ce12Zn8O36 | 15.152 | 7 | −217817.72019 | 9.3911 10.3660 | −0.601 | 0.0459 |
| Our DFT code | r2scan+rvv10 | 500 | Tl8Ce12Zn8O36 | 15.071 | 14 | −217817.73056 | 9.5489 10.4576 | 0.013 | 0.0086 |
| Our DFT code | r2scan+rvv10 | 500 | Tl8Ce12Zn8O36 | 15.071 | 36 | −217817.73058 | 9.5489 10.4576 | 0.013 | 0.0086 |
| Our DFT code | r2scan+rvv10 | 500 | Tl8Ce12Zn8O36 | 15.071 | 26 | −217817.73056 | 9.5235 10.4576 | 0.013 | 0.0086 |
| Our DFT code | r2scan+rvv10 | 500 | Tl16Zn16Ce24O72 | 15.071 | 6 | −435635.19803 | 9.6850 10.4304 | −0.791 | 0.0090 |
| Our DFT code | r2scan+rvv10 (spin) | 500 | Tl16Zn16Ce24O72 | 15.071 | 6 | −435635.19803 | 9.6850 10.4304 | −0.790 | 0.0090 |
| Our DFT code | r2scan+rvv10 | 500 | Tl16Zn16Ce24O72 | 15.071 | 6 | −435634.64371 | 9.5805 10.4876 | −1.120 | 0.0148 |
| Our DFT code | r2scan+rvv10 (spin) | 500 | Tl16Zn16Ce24O72 | 15.071 | 6 | −435634.64371 | 9.5805 10.4876 | −1.120 | 0.0148 |
| Our DFT code | r2scan+rvv10 | 500 | Tl16Zn16Ce24O72 | 15.071 | 6 | −435634.96012 | 9.5931 10.4579 | −0.567 | 0.0097 |
| Our DFT code | r2scan+rvv10 (spin) | 500 | Tl16Zn16Ce24O72 | 15.071 | 6 | −435634.96012 | 9.5931 10.4579 | −0.567 | 0.0097 |
| Our DFT code | r2scan+rvv10 | 500 | Tl8Ce12Zn8O36 | 15.071 | 26 | −217817.73059 | 9.5200 10.4576 | 0.013 | 0.0086 |
| Our DFT code | r2scan+rvv10 | 500 | Tl8Ce12Zn8O36 | 15.071 | 18 | −217817.73059 | 9.5489 10.4576 |  |  |
| Our DFT code | r2scan+rvv10 | 500 | Tl8Ce12Zn8O36 | 15.071 | 10 | −217817.73062 | 9.5489 10.4576 | 0.013 | 0.0086 |
| Our DFT code | r2scan+rvv10 | 500 | Tl16Zn16Ce24O72 | 15.071 | 14 | −435635.19805 | 9.6817 10.4304 | −0.790 | 0.0090 |
| Our DFT code | r2scan+rvv10 | 500 | Tl16Ce24Zn16O72 | 15.071 | 6 | −435635.51859 | 9.5635 10.4512 | −0.117 | 0.0084 |
| Our DFT code | r2scan+rvv10 | 500 | Tl16Ce24Zn16O72 | 15.071 | 14 | −435635.51856 | 9.5444 10.4512 | −0.117 | 0.0084 |
